# The linear electro-optic effect: Mg5Zn4O2F14, polymorph F1

The nominal charges in Mg5Zn4O2F14 are Mg +2, Zn +2, O -2 and F -1.

The state of this polymorph that was run is F1-1.

The modes are from r²SCAN+rVV10, and the response to a field from r²SCAN, in our DFT code.

A field changes the inverse of ε∞ by r times the field, which is the linear electro-optic effect. In a field too fast for the crystal to change its shape, r has two parts. The electrons' is −4d/n⁴ along a principal axis, from the second-harmonic tensor d that was calculated with the piezoelectricity. In pm/V, with the light's pairs xx, yy, zz, yz, xz and xy as rows and the field along x, y and z as columns, it is:

```
-0.055   0.000   0.128
-0.016   0.000  -0.700
-0.009   0.000   0.138
 0.000  -0.722   0.000
 0.121   0.000  -0.009
 0.000  -0.017   0.000
```

The ions' part comes from modes that both carry a dipole p and have a Raman tensor R. A field E moves the mode by p·E/ω², which changes ε∞ by 4πR/V times that. The dipoles and tensors are those calculated for the infrared and Raman spectra. Each mode gives the following to r₂₃, the largest entry of the whole, and to its own largest entry, in pm/V:

| cm⁻¹ | Symmetry | Size of p (e/√amu) | Size of R (Å²/√amu) | To r₂₃ | Its largest |
| --- | --- | --- | --- | --- | --- |
| 49.1 | A″ | 0.0005 | 0.016 | 0.0000 | 0.0006 |
| 49.8 | A′ | 0.0263 | 0.035 | -0.0555 | 0.0555 |
| 58.1 | A″ | 0.0273 | 0.027 | 0.0000 | 0.0334 |
| 78.9 | A′ | 0.0714 | 0.068 | -0.0048 | 0.1245 |
| 91.6 | A′ | 0.0159 | 0.025 | -0.0002 | 0.0087 |
| 95.1 | A″ | 0.0058 | 0.020 | 0.0000 | 0.0019 |
| 97.9 | A′ | 0.0607 | 0.038 | -0.0009 | 0.0400 |
| 103.5 | A″ | 0.0072 | 0.009 | 0.0000 | 0.0008 |
| 114.2 | A′ | 0.0487 | 0.221 | -0.0839 | 0.0845 |
| 116.9 | A′ | 0.0608 | 0.283 | -0.0723 | 0.1601 |
| 121.0 | A′ | 0.0328 | 0.094 | -0.0002 | 0.0277 |
| 122.0 | A″ | 0.0052 | 0.015 | 0.0000 | 0.0008 |
| 128.7 | A′ | 0.0494 | 0.077 | 0.0084 | 0.0369 |
| 148.7 | A″ | 0.0571 | 0.038 | 0.0000 | 0.0149 |
| 148.7 | A′ | 0.1657 | 0.104 | -0.0479 | 0.1008 |
| 177.3 | A′ | 0.0980 | 0.210 | 0.0435 | 0.0882 |
| 178.3 | A″ | 0.0162 | 0.026 | 0.0000 | 0.0020 |
| 188.6 | A′ | 0.1269 | 0.034 | 0.0070 | 0.0155 |
| 193.6 | A′ | 0.1337 | 0.202 | -0.0531 | 0.0896 |
| 197.5 | A′ | 0.2160 | 0.155 | -0.0639 | 0.1053 |
| 201.5 | A″ | 0.0268 | 0.041 | 0.0000 | 0.0041 |
| 202.5 | A′ | 0.4773 | 0.169 | 0.0115 | 0.3521 |
| 227.3 | A″ | 0.2038 | 0.178 | 0.0000 | 0.0961 |
| 227.7 | A′ | 0.4013 | 0.105 | 0.0666 | 0.1413 |
| 236.0 | A″ | 0.1500 | 0.190 | 0.0000 | 0.0746 |
| 236.3 | A′ | 0.1443 | 0.093 | 0.0160 | 0.0220 |
| 248.5 | A′ | 0.3946 | 0.096 | -0.0357 | 0.0883 |
| 251.2 | A′ | 0.4992 | 0.022 | -0.0123 | 0.0348 |
| 263.3 | A′ | 0.4068 | 0.034 | -0.0001 | 0.0379 |
| 267.2 | A′ | 0.0423 | 0.124 | -0.0013 | 0.0118 |
| 268.8 | A′ | 0.1669 | 0.076 | -0.0111 | 0.0296 |
| 278.6 | A″ | 0.2473 | 0.027 | 0.0000 | 0.0100 |
| 279.5 | A′ | 0.1947 | 0.162 | 0.0341 | 0.0589 |
| 288.0 | A″ | 0.1246 | 0.050 | 0.0000 | 0.0116 |
| 291.2 | A″ | 0.1050 | 0.029 | 0.0000 | 0.0056 |
| 294.0 | A′ | 0.1518 | 0.221 | 0.0321 | 0.0620 |
| 295.5 | A″ | 0.2017 | 0.011 | 0.0000 | 0.0042 |
| 298.4 | A″ | 0.0669 | 0.041 | 0.0000 | 0.0046 |
| 300.3 | A′ | 0.1679 | 0.097 | 0.0173 | 0.0307 |
| 312.3 | A″ | 0.5285 | 0.033 | 0.0000 | 0.0287 |
| 319.7 | A″ | 0.5230 | 0.060 | 0.0000 | 0.0458 |
| 334.1 | A′ | 0.0720 | 0.118 | 0.0022 | 0.0136 |
| 355.5 | A′ | 0.2872 | 0.052 | -0.0071 | 0.0131 |
| 362.8 | A′ | 0.2907 | 0.031 | 0.0048 | 0.0078 |
| 373.4 | A′ | 0.3693 | 0.228 | 0.0207 | 0.0819 |
| 385.5 | A′ | 0.4993 | 0.103 | 0.0018 | 0.0671 |
| 387.6 | A′ | 0.3035 | 0.068 | 0.0061 | 0.0220 |
| 393.9 | A′ | 0.3406 | 0.328 | -0.0390 | 0.0954 |
| 397.6 | A″ | 1.0498 | 0.003 | 0.0000 | 0.0031 |
| 404.5 | A″ | 0.0349 | 0.007 | 0.0000 | 0.0002 |
| 412.4 | A″ | 0.3797 | 0.012 | 0.0000 | 0.0038 |
| 413.0 | A′ | 0.3967 | 0.085 | 0.0132 | 0.0267 |
| 417.9 | A′ | 0.5032 | 0.171 | 0.0288 | 0.0587 |
| 418.5 | A″ | 0.0552 | 0.027 | 0.0000 | 0.0011 |
| 421.2 | A″ | 0.1889 | 0.004 | 0.0000 | 0.0006 |
| 423.9 | A′ | 0.6488 | 0.259 | -0.0576 | 0.1379 |
| 435.2 | A′ | 0.2801 | 0.121 | -0.0306 | 0.0306 |
| 447.0 | A′ | 0.1366 | 0.050 | 0.0015 | 0.0046 |
| 454.2 | A′ | 0.3851 | 0.048 | -0.0150 | 0.0150 |
| 460.2 | A′ | 0.7733 | 0.093 | 0.0421 | 0.0482 |
| 466.0 | A′ | 0.6227 | 0.099 | -0.0016 | 0.0404 |
| 479.1 | A″ | 0.7302 | 0.312 | 0.0000 | 0.1512 |
| 491.5 | A′ | 0.5165 | 0.346 | -0.1418 | 0.1418 |
| 503.3 | A′ | 0.4988 | 0.160 | -0.0047 | 0.0606 |
| 521.9 | A″ | 0.0678 | 0.088 | 0.0000 | 0.0031 |
| 525.2 | A′ | 0.2168 | 0.095 | 0.0001 | 0.0094 |
| 542.0 | A′ | 0.1438 | 0.035 | -0.0001 | 0.0037 |
| 548.3 | A′ | 0.0760 | 0.055 | 0.0000 | 0.0034 |
| 560.9 | A′ | 0.0621 | 0.409 | -0.0046 | 0.0130 |
| 576.9 | A′ | 0.0737 | 0.149 | 0.0000 | 0.0041 |
| 592.4 | A′ | 0.1125 | 0.249 | 0.0000 | 0.0125 |
| 598.5 | A′ | 0.0405 | 0.065 | 0.0000 | 0.0012 |

Together with the electrons' part, the tensor at zero strain is:

```
-0.151   0.000  -0.156
 0.007   0.000  -1.088
 0.114   0.000  -0.073
 0.000  -0.720   0.000
-0.047   0.000   0.050
 0.000  -0.005   0.000
```

So r₂₃ is -0.700 from the electrons plus -0.387 from the ions, or -1.088 pm/V. The bound on d gives an error of 0.827, an error of 0.0258 Å² in each atom's Raman slopes 0.021, the tests of the frequencies 0.002 and the error of ε∞ 0.007, which is 0.828 in quadrature. A slow field also strains the crystal, which adds a part that isn't included. The light's frequency is taken as zero.

The error bars are numerical, and rounded up. They leave out the functional's own error, which is usually the larger, and all effects of temperature.
